# Searches of neighbouring compositions: Mn2Cu2Sn2O9

DFT here is VASP in r²SCAN+rVV10. “The potential” is a learned interatomic potential.

MnSnO4, as DFT relaxed it:
Pbcn; a 4.519, b 11.515, c 4.820, α 90.0, β 90.0, γ 90.0
Mn 4c 0.000 0.064 0.750
Sn 4c 0.500 0.172 0.250
O 8d 0.768 0.050 0.070
O 8d 0.776 0.184 0.594
Mn has 6 O at 1.87–1.89 Å; Sn has 6 O at 2.05–2.08 Å.

The relaxation of MnSnO4 on the coarser k-mesh, printed by the script:
step   energy/eV  volume/Å³  force/(eV/Å)  pressure/GPa  cycles
   1  -302.11611    248.699         0.177         1.828      25
   2  -302.13575    250.731        0.0058         0.352      15
   3  -302.13553    251.206        0.0023         -0.25      15
   4  -302.13549    251.009        0.0016        -0.203      17
   5   -302.1347    250.195        0.0041          0.55      14
   6  -302.13604    250.789        0.0018         0.042      15

VASP's OSZICAR for MnSnO4, on the final 5×5×2 k-mesh:
       N       E                     dE             d eps       ncg     rms          rms(c)
DAV:   1     0.665111549464E+04    0.66511E+04   -0.67236E+04 17808   0.990E+03
DAV:   2     0.259296224835E+04   -0.40582E+04   -0.34783E+04 15136   0.253E+03
DAV:   3     0.492123888824E+03   -0.21008E+04   -0.19647E+04 15848   0.104E+03
DAV:   4    -0.178719725641E+03   -0.67084E+03   -0.61855E+03 18320   0.680E+02
DAV:   5    -0.364297936939E+03   -0.18558E+03   -0.17455E+03 18912   0.526E+02
DAV:   6    -0.414525909544E+03   -0.50228E+02   -0.47885E+02 19584   0.296E+02    0.733E+01
DAV:   7    -0.295119233151E+03    0.11941E+03   -0.14513E+02 15576   0.259E+02    0.354E+01
DAV:   8    -0.300778491891E+03   -0.56593E+01   -0.10256E+02 19584   0.124E+02    0.256E+01
DAV:   9    -0.301341063755E+03   -0.56257E+00   -0.16264E+01 15072   0.138E+02    0.189E+01
DAV:  10    -0.301882522928E+03   -0.54146E+00   -0.21031E+01 19584   0.946E+01    0.883E+00
DAV:  11    -0.302502253784E+03   -0.61973E+00   -0.56743E+00 15944   0.481E+01    0.944E+00
DAV:  12    -0.302737117153E+03   -0.23486E+00   -0.29552E+00 19584   0.188E+01    0.859E+00
DAV:  13    -0.302346985913E+03    0.39013E+00   -0.35543E-01 18120   0.182E+01    0.460E+00
DAV:  14    -0.302140262811E+03    0.20672E+00   -0.12706E+00 19088   0.238E+01    0.176E+00
DAV:  15    -0.302131255789E+03    0.90070E-02   -0.15674E-01 16016   0.103E+01    0.121E+00
DAV:  16    -0.302147606689E+03   -0.16351E-01   -0.81310E-02 19544   0.496E+00    0.552E-01
DAV:  17    -0.302149732073E+03   -0.21254E-02   -0.16612E-02 19536   0.175E+00    0.527E-01
DAV:  18    -0.302150277785E+03   -0.54571E-03   -0.31616E-03 19192   0.926E-01    0.362E-01
DAV:  19    -0.302150433044E+03   -0.15526E-03   -0.88747E-04 19064   0.475E-01    0.112E-01
DAV:  20    -0.302150390897E+03    0.42147E-04   -0.26283E-04 15224   0.579E-01    0.394E-02
DAV:  21    -0.302150404742E+03   -0.13845E-04   -0.29677E-04 15720   0.170E-01    0.249E-02
DAV:  22    -0.302150401919E+03    0.28233E-05   -0.14212E-05  7856   0.865E-02
   1 F= -.30215040E+03 E0= -.30215040E+03  d E =-.604180E-29  mag=    11.9999

MnCu3O4, as DFT relaxed it:
C2/m; a 11.513, b 2.859, c 5.512, α 90.0, β 104.7, γ 90.0
Mn 2d 0.000 0.500 0.500
Cu 4i 0.261 0.000 0.707
Cu 2a 0.000 0.000 0.000
O 4i 0.425 0.000 0.774
O 4i 0.401 0.500 0.336
Mn has 6 O at 1.91–1.92 Å; Cu has 2 or 4 O at 1.82–1.95 Å.

The relaxation of MnCu3O4 on the coarser k-mesh, printed by the script:
step  energy/eV  volume/Å³  force/(eV/Å)  pressure/GPa  cycles
   1  -80.35253     88.203         0.209        -1.512      24
   2  -80.35988      87.17        0.0393          0.08      14
   3  -80.36117     87.309         0.048         0.236      15
   4  -80.36252     87.507        0.0285         0.141      15
   5  -80.36324      87.74        0.0096         0.005      14

VASP's OSZICAR for MnCu3O4, on the final 8×5×4 k-mesh:
       N       E                     dE             d eps       ncg     rms          rms(c)
DAV:   1     0.971736461248E+03    0.97174E+03   -0.44253E+04 19822   0.234E+03
DAV:   2    -0.149748322718E+01   -0.97323E+03   -0.91920E+03 19832   0.863E+02
DAV:   3    -0.114548159814E+03   -0.11305E+03   -0.10832E+03 23117   0.330E+02
DAV:   4    -0.120316631635E+03   -0.57685E+01   -0.56411E+01 24656   0.823E+01
DAV:   5    -0.120489014926E+03   -0.17238E+00   -0.17069E+00 20296   0.123E+01
DAV:   6    -0.120504316229E+03   -0.15301E-01   -0.15250E-01 23128   0.398E+00    0.363E+01
DAV:   7    -0.835981840708E+02    0.36906E+02   -0.10385E+02 20664   0.155E+02    0.408E+01
DAV:   8    -0.826338375228E+02    0.96435E+00   -0.15352E+02 22816   0.148E+02    0.321E+01
DAV:   9    -0.811104665720E+02    0.15234E+01   -0.10049E+01 24000   0.388E+01    0.255E+01
DAV:  10    -0.806004368034E+02    0.51003E+00   -0.34674E+00 20240   0.467E+01    0.166E+01
DAV:  11    -0.805689409957E+02    0.31496E-01   -0.28056E+00 21823   0.331E+01    0.114E+01
DAV:  12    -0.805159632249E+02    0.52978E-01   -0.13606E+00 23488   0.333E+01    0.583E+00
DAV:  13    -0.803942899465E+02    0.12167E+00   -0.29002E-01 23245   0.160E+01    0.347E+00
DAV:  14    -0.803625259205E+02    0.31764E-01   -0.36206E-01 23480   0.159E+01    0.186E+00
DAV:  15    -0.803638670901E+02   -0.13412E-02   -0.11653E-01 21061   0.508E+00    0.148E+00
DAV:  16    -0.803629952159E+02    0.87187E-03   -0.26207E-02 22608   0.440E+00    0.499E-01
DAV:  17    -0.803632490848E+02   -0.25387E-03   -0.68622E-03 23803   0.216E+00    0.268E-01
DAV:  18    -0.803634278430E+02   -0.17876E-03   -0.11403E-03 20848   0.638E-01    0.128E-01
DAV:  19    -0.803634898651E+02   -0.62022E-04   -0.46809E-04 20174   0.356E-01    0.656E-02
DAV:  20    -0.803635197648E+02   -0.29900E-04   -0.71181E-05 20576   0.246E-01    0.388E-02
DAV:  21    -0.803635322912E+02   -0.12526E-04   -0.60356E-05 21888   0.144E-01    0.272E-02
DAV:  22    -0.803635337019E+02   -0.14107E-05   -0.66450E-06 11648   0.702E-02
   1 F= -.80363534E+02 E0= -.80363534E+02  d E =-.702367E-33  mag=     2.0005

Mn2Cu3SnO8, as DFT relaxed it:
P-1; a 5.858, b 6.483, c 9.012, α 82.5, β 74.5, γ 63.5
Mn 2i 0.973 0.419 0.350
Mn 2i 0.478 0.415 0.350
Cu 2i 0.408 0.070 0.846
Cu 2i 0.257 0.000 0.498
Cu 2i 0.754 0.497 0.011
Sn 2i 0.897 0.089 0.841
O 2i 0.276 0.694 0.512
O 2i 0.277 0.482 0.770
O 2i 0.960 0.809 0.007
O 2i 0.727 0.039 0.286
O 2i 0.768 0.949 0.714
O 2i 0.525 0.206 0.977
O 2i 0.224 0.313 0.481
O 2i 0.789 0.450 0.778
Mn has 5 or 6 O at 1.88–2.23 Å (uncounted ones from 2.26); Cu has 4 or 5 O at 1.88–2.21 Å; Sn has 6 O at 2.01–2.17 Å.

The relaxation of Mn2Cu3SnO8 on the coarser k-mesh, printed by the script:
step   energy/eV  volume/Å³  force/(eV/Å)  pressure/GPa  cycles
   1  -309.30538    294.446        0.3309         0.749      36
   2  -309.34567    295.239        0.0489        -0.058      16
   3  -309.34708    295.024        0.0174        -0.018      15

VASP's OSZICAR for Mn2Cu3SnO8, on the final 5×4×3 k-mesh:
       N       E                     dE             d eps       ncg     rms          rms(c)
DAV:   1     0.618666620211E+04    0.61867E+04   -0.10855E+05 33806   0.753E+03
DAV:   2     0.181009567298E+04   -0.43766E+04   -0.39357E+04 31690   0.190E+03
DAV:   3     0.107651243102E+03   -0.17024E+04   -0.16043E+04 33680   0.798E+02
DAV:   4    -0.319099174801E+03   -0.42675E+03   -0.39121E+03 37292   0.471E+02
DAV:   5    -0.418263584489E+03   -0.99164E+02   -0.92362E+02 38648   0.331E+02
DAV:   6    -0.441939308430E+03   -0.23676E+02   -0.22464E+02 39176   0.172E+02    0.736E+01
DAV:   7    -0.334691773910E+03    0.10725E+03   -0.19343E+02 38184   0.208E+02    0.108E+02
DAV:   8    -0.315394015737E+03    0.19298E+02   -0.17746E+02 38424   0.199E+02    0.659E+01
DAV:   9    -0.313989934342E+03    0.14041E+01   -0.35805E+01 39176   0.630E+01    0.579E+01
DAV:  10    -0.312015531706E+03    0.19744E+01   -0.24772E+01 33768   0.674E+01    0.408E+01
DAV:  11    -0.307799356782E+03    0.42162E+01   -0.13904E+01 34896   0.552E+01    0.266E+01
DAV:  12    -0.307576192390E+03    0.22316E+00   -0.86876E+00 37804   0.291E+01    0.167E+01
DAV:  13    -0.308226371773E+03   -0.65018E+00   -0.32199E+00 36752   0.160E+01    0.174E+01
DAV:  14    -0.308560722037E+03   -0.33435E+00   -0.14726E+00 38154   0.918E+00    0.128E+01
DAV:  15    -0.309150417005E+03   -0.58969E+00   -0.20387E+00 35888   0.179E+01    0.109E+01
DAV:  16    -0.309381002665E+03   -0.23059E+00   -0.15026E+00 36442   0.963E+00    0.637E+00
DAV:  17    -0.309419616313E+03   -0.38614E-01   -0.40829E-01 36992   0.735E+00    0.305E+00
DAV:  18    -0.309399497401E+03    0.20119E-01   -0.18903E-01 37192   0.378E+00    0.222E+00
DAV:  19    -0.309378645698E+03    0.20852E-01   -0.25521E-02 38080   0.247E+00    0.149E+00
DAV:  20    -0.309360380786E+03    0.18265E-01   -0.29295E-02 38136   0.343E+00    0.808E-01
DAV:  21    -0.309356815214E+03    0.35656E-02   -0.37633E-02 38544   0.233E+00    0.638E-01
DAV:  22    -0.309359189348E+03   -0.23741E-02   -0.14728E-02 32768   0.139E+00    0.719E-01
DAV:  23    -0.309358582259E+03    0.60709E-03   -0.40277E-03 35840   0.578E-01    0.427E-01
DAV:  24    -0.309357608731E+03    0.97353E-03   -0.15505E-03 35016   0.565E-01    0.306E-01
DAV:  25    -0.309356876528E+03    0.73220E-03   -0.12784E-03 36472   0.527E-01    0.239E-01
DAV:  26    -0.309356759228E+03    0.11730E-03   -0.14619E-03 33368   0.380E-01    0.169E-01
DAV:  27    -0.309356439899E+03    0.31933E-03   -0.67623E-04 33624   0.510E-01    0.126E-01
DAV:  28    -0.309356433408E+03    0.64912E-05   -0.69481E-04 34482   0.232E-01    0.669E-02
DAV:  29    -0.309356420727E+03    0.12681E-04   -0.11254E-04 28424   0.144E-01    0.646E-02
DAV:  30    -0.309356423617E+03   -0.28901E-05   -0.70744E-05 24972   0.938E-02
   1 F= -.30935642E+03 E0= -.30935642E+03  d E =-.269062E-07  mag=    14.0027

Mn2CuSnO6, as DFT relaxed it:
P-1; a 3.171, b 4.993, c 6.933, α 93.3, β 99.0, γ 92.4
Mn 2i 0.631 0.513 0.807
Cu 1a 0.000 0.000 0.000
Sn 1b 0.000 0.000 0.500
O 2i 0.766 0.681 0.070
O 2i 0.555 0.242 0.597
O 2i 0.058 0.781 0.750
Mn has 5 O at 1.89–2.25 Å (uncounted ones from 2.30); Cu has 4 O at 1.85–2.03 Å; Sn has 6 O at 2.06–2.09 Å.

The relaxation of Mn2CuSnO6 on the coarser k-mesh, printed by the script:
step   energy/eV  volume/Å³  force/(eV/Å)  pressure/GPa  cycles
   1  -119.07353    107.261        0.3079          1.26      24
   2  -119.09209    108.024        0.0659         0.178      14
   3  -119.09248    108.111        0.0104        -0.146      14

VASP's OSZICAR for Mn2CuSnO6, on the final 7×5×4 k-mesh:
       N       E                     dE             d eps       ncg     rms          rms(c)
DAV:   1     0.175788190999E+04    0.17579E+04   -0.46861E+04 30069   0.780E+03
DAV:   2     0.226764390048E+03   -0.15311E+04   -0.14355E+04 33592   0.184E+03
DAV:   3    -0.123330093594E+03   -0.35009E+03   -0.32833E+03 34638   0.667E+02
DAV:   4    -0.166761379351E+03   -0.43431E+02   -0.41493E+02 34262   0.212E+02
DAV:   5    -0.171325649387E+03   -0.45643E+01   -0.43893E+01 33808   0.631E+01
DAV:   6    -0.171875728166E+03   -0.55008E+00   -0.53230E+00 32944   0.236E+01    0.450E+01
DAV:   7    -0.119322354132E+03    0.52553E+02   -0.79203E+01 32296   0.182E+02    0.269E+01
DAV:   8    -0.119685597872E+03   -0.36324E+00   -0.30992E+01 33840   0.848E+01    0.287E+01
DAV:   9    -0.118735105803E+03    0.95049E+00   -0.43968E+00 33392   0.488E+01    0.184E+01
DAV:  10    -0.118937956057E+03   -0.20285E+00   -0.28658E+00 33208   0.435E+01    0.116E+01
DAV:  11    -0.119124627895E+03   -0.18667E+00   -0.13390E+00 33361   0.289E+01    0.686E+00
DAV:  12    -0.119045212327E+03    0.79416E-01   -0.72558E-01 34256   0.201E+01    0.410E+00
DAV:  13    -0.119103601209E+03   -0.58389E-01   -0.31835E-01 34230   0.136E+01    0.254E+00
DAV:  14    -0.119096607121E+03    0.69941E-02   -0.99289E-02 28291   0.742E+00    0.125E+00
DAV:  15    -0.119095376844E+03    0.12303E-02   -0.30993E-02 33428   0.411E+00    0.557E-01
DAV:  16    -0.119093439657E+03    0.19372E-02   -0.11616E-02 32870   0.290E+00    0.336E-01
DAV:  17    -0.119093406423E+03    0.33235E-04   -0.26574E-03 34013   0.104E+00    0.196E-01
DAV:  18    -0.119093240672E+03    0.16575E-03   -0.56358E-04 31833   0.573E-01    0.783E-02
DAV:  19    -0.119093242047E+03   -0.13755E-05   -0.14980E-04 32825   0.238E-01    0.332E-02
DAV:  20    -0.119093247024E+03   -0.49767E-05   -0.27570E-05 22310   0.973E-02    0.168E-02
DAV:  21    -0.119093251109E+03   -0.40849E-05   -0.10511E-05 17484   0.548E-02    0.930E-03
DAV:  22    -0.119093251987E+03   -0.87872E-06   -0.40036E-06 13134   0.495E-02
   1 F= -.11909325E+03 E0= -.11909325E+03  d E =-.140800E-06  mag=     7.0000

MnO2, as DFT relaxed it:
P42/mnm; a 4.388, b 4.388, c 2.861, α 90.0, β 90.0, γ 90.0
Mn 2a 0.000 0.000 0.000
O 4f 0.305 0.305 0.000
Mn has 6 O at 1.87–1.89 Å.

The relaxation of MnO2 on the coarser k-mesh, printed by the script:
step  energy/eV  volume/Å³  force/(eV/Å)  pressure/GPa  cycles
   1  -67.55529     55.516        0.0118        -1.947      21
   2  -67.55778     55.044        0.0001         0.233      11
   3  -67.55775     55.092        0.0011        -0.012      13

VASP's OSZICAR for MnO2, on the final 8×5×5 k-mesh:
       N       E                     dE             d eps       ncg     rms          rms(c)
DAV:   1     0.617342445938E+03    0.61734E+03   -0.35095E+04  8656   0.223E+03
DAV:   2    -0.771126697252E+02   -0.69446E+03   -0.64792E+03  9248   0.833E+02
DAV:   3    -0.109115864554E+03   -0.32003E+02   -0.31692E+02  9584   0.183E+02
DAV:   4    -0.109698789464E+03   -0.58292E+00   -0.58258E+00  7968   0.257E+01
DAV:   5    -0.109747003424E+03   -0.48214E-01   -0.48211E-01  9344   0.720E+00
DAV:   6    -0.109748473015E+03   -0.14696E-02   -0.14696E-02  8784   0.137E+00    0.328E+01
DAV:   7    -0.695015794347E+02    0.40247E+02   -0.25740E+01  7824   0.138E+02    0.129E+01
DAV:   8    -0.681264397111E+02    0.13751E+01   -0.22918E+01 11408   0.102E+02    0.104E+01
DAV:   9    -0.679395561417E+02    0.18688E+00   -0.99703E+00  9408   0.810E+01    0.543E+00
DAV:  10    -0.674998127621E+02    0.43974E+00   -0.16313E+00 11248   0.268E+01    0.201E+00
DAV:  11    -0.675958398907E+02   -0.96027E-01   -0.33552E-01 10016   0.788E+00    0.219E+00
DAV:  12    -0.675595052394E+02    0.36335E-01   -0.19031E-01 10336   0.116E+01    0.352E-01
DAV:  13    -0.675587077737E+02    0.79747E-03   -0.19482E-02 11408   0.201E+00    0.304E-01
DAV:  14    -0.675592449740E+02   -0.53720E-03   -0.22340E-03  9280   0.130E+00    0.116E-01
DAV:  15    -0.675591392474E+02    0.10573E-03   -0.42780E-04 11456   0.240E-01    0.576E-02
DAV:  16    -0.675590899666E+02    0.49281E-04   -0.99111E-05 10544   0.139E-01    0.138E-02
DAV:  17    -0.675590933295E+02   -0.33629E-05   -0.12259E-05  6928   0.780E-02    0.390E-03
DAV:  18    -0.675590954700E+02   -0.21405E-05   -0.26276E-06  5520   0.207E-02    0.239E-03
DAV:  19    -0.675590964429E+02   -0.97293E-06   -0.71252E-07  4496   0.102E-02
   1 F= -.67559096E+02 E0= -.67559096E+02  d E =-.209008E-12  mag=     6.0000

The lowest states of the two searches for CuSnO3, in the potential:
group  atoms  Å³/atom  meV/atom
P21/c     20    11.29       0.0
P21/c     20    11.29       0.0
P-1       20    11.36       8.1
P21/c     20    11.32       9.9
P21/c     20    11.32       9.9
P21/c     20    11.01      21.8
P-1       20    11.15      22.7
Cmmm      10    11.46      27.4
Cmmm      10    11.46      27.4
P1        30    11.28      29.8
P21       10    11.28      29.9
P21       10    11.28      29.9

The lowest of them:
P21/c; a 5.117, b 5.132, c 9.655, α 90.0, β 117.1, γ 90.0
Cu 2c 0.000 0.500 0.000
Cu 2b 0.500 0.000 0.000
Sn 4e 0.304 0.532 0.801
O 4e 0.607 0.673 0.348
O 4e 0.337 0.676 0.014
O 4e 0.980 0.786 0.670
Cu has 4 O at 1.89–2.02 Å; Sn has 6 O at 2.00–2.17 Å.

The lowest states of the two searches for Mn2CuSnO6, in the potential:
group  atoms  Å³/atom  meV/atom
P-1       10    10.73       0.0
P-1       10    10.72       0.0
P1        30    10.77       4.4
P-1       10    10.51       5.0
P-1       10    10.51       5.0
P1        20    10.83       5.4
P1        20    10.80       5.9
Pnnm      40    10.96       8.4
Pnma      40    10.96       8.6
Cc        60    11.09      13.0
Cm        40    10.96      13.3
Pm        40    10.96      14.2

The lowest of them:
P-1; a 3.157, b 4.975, c 6.927, α 93.5, β 98.9, γ 91.3
Mn 2i 0.628 0.516 0.807
Cu 1a 0.000 0.000 0.000
Sn 1b 0.000 0.000 0.500
O 2i 0.752 0.685 0.068
O 2i 0.550 0.241 0.597
O 2i 0.050 0.781 0.749
Mn has 4 O at 1.89–1.96 Å; Cu has 4 O at 1.85–2.03 Å; Sn has 6 O at 2.04–2.08 Å.

The lowest states of the two searches for Mn4CuSnO9, in the potential:
group  atoms  Å³/atom  meV/atom
P-1       30    10.47       0.0
P1        15    10.60       0.9
P1        15    10.60       0.9
P1        30    10.64       4.6
P-1       30    10.52       4.7
P-1       30    10.53       5.6
P1        15    10.63       6.5
P1        15    10.63       6.5
P-1       30    10.52       7.2
P1        30    10.46       7.5
P1        30    10.48       7.7
P1        30    10.50       9.1

The lowest of them:
P-1; a 5.337, b 7.712, c 8.829, α 115.7, β 100.5, γ 96.6
Mn 2i 0.535 0.971 0.663
Mn 2i 0.467 0.519 0.328
Mn 2i 0.863 0.828 0.336
Mn 2i 0.125 0.681 0.655
Cu 2i 0.762 0.876 0.984
Sn 2i 0.811 0.341 0.003
O 2i 0.458 0.156 0.876
O 2i 0.505 0.753 0.753
O 2i 0.764 0.542 0.235
O 2i 0.156 0.897 0.571
O 2i 0.215 0.489 0.452
O 2i 0.931 0.167 0.120
O 2i 0.116 0.870 0.222
O 2i 0.206 0.466 0.094
O 2i 0.424 0.195 0.561
Mn has 5 O at 1.90–2.17 Å; Cu has 4 O at 1.92–2.02 Å; Sn has 6 O at 2.02–2.10 Å.

The lowest states of the two searches for Mn6CuSnO12, in the potential:
group  atoms  Å³/atom  meV/atom
P1        40    10.38       0.0
P1        20    10.84       0.2
P1        20    10.35       0.7
P1        20    10.35       0.7
P1        20    10.80       1.3
P1        40    10.38       1.8
P1        20    10.38       1.8
P1        20    10.38       1.8
P1        20    10.39       1.9
P1        20    10.36       1.9
P1        20    10.36       1.9
P1        20    10.41       2.2

The lowest of them:
P1; a 5.361, b 7.674, c 10.173, α 88.4, β 86.7, γ 83.9
Mn 0.809 0.656 0.737
Mn 0.731 0.877 0.006
Mn 0.190 0.351 0.741
Mn 0.786 0.147 0.733
Mn 0.213 0.853 0.743
Mn 0.332 0.651 0.499
Mn 0.812 0.643 0.252
Mn 0.732 0.876 0.492
Mn 0.198 0.340 0.256
Mn 0.793 0.146 0.249
Mn 0.671 0.347 0.493
Mn 0.214 0.850 0.260
Cu 0.268 0.138 0.495
Cu 0.271 0.124 0.986
Sn 0.307 0.654 0.000
Sn 0.693 0.343 0.992
O 0.343 0.414 0.923
O 0.028 0.766 0.896
O 0.852 0.423 0.816
O 0.872 0.886 0.674
O 0.625 0.111 0.905
O 0.487 0.247 0.643
O 0.508 0.755 0.833
O 0.365 0.875 0.576
O 0.122 0.121 0.806
O 0.153 0.582 0.659
O 0.956 0.241 0.581
O 0.648 0.569 0.566
O 0.362 0.431 0.424
O 0.051 0.747 0.409
O 0.852 0.411 0.332
O 0.874 0.877 0.192
O 0.626 0.123 0.415
O 0.501 0.246 0.162
O 0.513 0.747 0.346
O 0.354 0.890 0.087
O 0.132 0.111 0.323
O 0.147 0.570 0.174
O 0.978 0.218 0.090
O 0.661 0.586 0.069
Mn has 5 or 6 O at 1.85–2.37 Å (uncounted ones from 2.29); Cu has 4 or 5 O at 1.93–2.19 Å; Sn has 6 O at 1.99–2.13 Å.

The lowest states of the two searches for Mn2Cu3Sn3O12, in the potential:
group  atoms  Å³/atom  meV/atom
P-1       40    11.14       0.0
Pc        40    11.14       2.9
P-1       40    11.15       4.6
P1        20    11.12       5.7
P1        20    11.12       5.7
P1        40    11.09       6.4
P-1       40    11.13       7.2
P-1       40    11.13       7.2
P1        20    11.15       9.4
P-1       40    11.12       9.4
P1        40    11.12       9.7
P1        20    11.18      10.7

The lowest of them:
P-1; a 5.099, b 9.587, c 10.181, α 116.4, β 90.5, γ 90.6
Mn 2i 0.481 0.193 0.347
Mn 1d 0.500 0.000 0.000
Mn 1g 0.000 0.500 0.500
Cu 2i 0.523 0.501 0.265
Cu 1c 0.000 0.500 0.000
Cu 2i 0.023 0.002 0.246
Cu 1f 0.500 0.000 0.500
Sn 2i 0.047 0.700 0.349
Sn 2i 0.549 0.799 0.153
Sn 2i 0.979 0.298 0.155
O 2i 0.702 0.173 0.996
O 2i 0.835 0.512 0.172
O 2i 0.848 0.852 0.305
O 2i 0.344 0.651 0.201
O 2i 0.347 0.987 0.325
O 2i 0.208 0.333 0.010
O 2i 0.807 0.667 0.490
O 2i 0.706 0.999 0.150
O 2i 0.701 0.342 0.315
O 2i 0.217 0.151 0.189
O 2i 0.191 0.484 0.336
O 2i 0.300 0.828 0.513
Mn has 4 or 5 O at 1.85–2.19 Å; Cu has 4 O at 1.87–2.03 Å; Sn has 6 O at 1.98–2.18 Å.

The lowest states of the two searches for MnCuSnO4, in the potential:
group  atoms  Å³/atom  meV/atom
Imma      14    11.88       0.0
Imma      14    11.88       0.0
C2221     28    11.82      10.7
C2221     28    11.82      10.7
P41       28    11.80      13.9
P43       28    11.80      13.9
P1        28    11.80      14.2
C2        28    11.79      16.1
C2        28    11.79      16.1
P21       14    11.14      17.5
P21       14    11.14      17.5
Cmc21     28    11.71      20.7

The lowest of them:
Imma; a 5.877, b 6.152, c 9.200, α 90.0, β 90.0, γ 90.0
Mn 4e 0.000 0.750 0.653
Cu 4d 0.250 0.250 0.750
Sn 4a 0.000 0.500 0.000
O 8i 0.769 0.750 0.988
O 8h 0.000 0.032 0.776
Mn has 4 O at 2.04–2.08 Å; Cu has 4 O at 2.00 Å; Sn has 6 O at 2.06–2.07 Å.

The lowest states of the two searches for Mn2Cu2SnO7, in the potential:
group  atoms  Å³/atom  meV/atom
P1        24    10.86       0.0
P1        24    10.86       0.0
P1        24    10.52       0.3
P1        12    10.70       1.2
P1        24    10.63       1.7
P1        24    10.62       1.9
P21       24    10.82       3.1
P1        12    10.58       3.4
P1        24    10.86       5.3
P1        24    10.90       5.8
P1        24    10.98       6.2
P-1       24    10.72       7.1

The lowest of them:
P1; a 5.055, b 5.111, c 10.210, α 89.9, β 81.0, γ 89.2
Mn 0.205 0.192 0.048
Mn 0.767 0.729 0.960
Mn 0.638 0.231 0.209
Mn 0.328 0.745 0.810
Cu 0.546 0.787 0.368
Cu 0.070 0.245 0.361
Cu 0.184 0.696 0.165
Cu 0.850 0.281 0.801
Sn 0.479 0.314 0.536
Sn 0.925 0.816 0.623
O 0.182 0.057 0.511
O 0.755 0.609 0.495
O 0.230 0.563 0.656
O 0.723 0.103 0.380
O 0.675 0.603 0.785
O 0.372 0.972 0.229
O 0.644 0.107 0.670
O 0.368 0.470 0.364
O 0.046 0.473 0.924
O 0.926 0.930 0.086
O 0.491 0.425 0.077
O 0.448 0.942 0.947
O 0.980 0.390 0.192
O 0.031 0.959 0.799
Mn has 4 or 5 O at 1.86–2.28 Å (uncounted ones from 2.27); Cu has 4 O at 1.87–2.16 Å; Sn has 6 O at 1.99–2.21 Å.

The lowest states of the two searches for Mn2Cu2Sn4O13, in the potential:
group  atoms  Å³/atom  meV/atom
P1        42    11.65       0.0
P1        42    11.73       2.4
P1        42    11.65       4.3
P1        21    11.76       4.4
P1        42    11.73       4.5
P1        42    11.70       5.1
P1        21    11.53      12.5
Cm        21    11.62      18.1
P1        42    11.48      19.0
P1        42    11.50      21.2
P1        21    11.45      25.7
P1        42    11.28      26.9

The lowest of them:
P1; a 6.337, b 8.241, c 10.097, α 105.5, β 104.4, γ 91.7
Mn 0.431 0.383 0.371
Mn 0.735 0.055 0.471
Mn 0.018 0.028 0.103
Mn 0.234 0.059 0.463
Cu 0.427 0.398 0.096
Cu 0.104 0.727 0.274
Cu 0.935 0.390 0.080
Cu 0.612 0.722 0.281
Sn 0.675 0.626 0.933
Sn 0.643 0.130 0.803
Sn 0.523 0.029 0.109
Sn 0.808 0.723 0.631
Sn 0.178 0.630 0.935
Sn 0.143 0.132 0.805
Sn 0.929 0.376 0.368
Sn 0.308 0.726 0.628
O 0.843 0.145 0.673
O 0.514 0.570 0.541
O 0.691 0.376 0.917
O 0.636 0.487 0.290
O 0.224 0.885 0.032
O 0.601 0.874 0.721
O 0.347 0.222 0.183
O 0.983 0.624 0.073
O 0.262 0.835 0.466
O 0.118 0.490 0.275
O 0.876 0.627 0.803
O 0.947 0.110 0.935
O 0.565 0.953 0.287
O 0.340 0.144 0.668
O 0.019 0.572 0.547
O 0.190 0.378 0.923
O 0.719 0.266 0.443
O 0.719 0.875 0.024
O 0.103 0.874 0.723
O 0.827 0.198 0.171
O 0.485 0.622 0.078
O 0.771 0.831 0.471
O 0.216 0.276 0.437
O 0.373 0.627 0.802
O 0.444 0.110 0.930
O 0.070 0.961 0.276
Mn has 4 to 6 O at 1.84–2.30 Å; Cu has 4 O at 1.89–2.20 Å; Sn has 6 O at 1.99–2.19 Å.

The lowest states of the two searches for Mn2Cu3SnO8, in the potential:
group  atoms  Å³/atom  meV/atom
P-1       28    10.52       0.0
P-1       28    10.49       0.9
P-1       28    10.49       1.7
P21       28    10.52       2.5
P1        28    10.53       2.6
P21       28    10.51       2.8
P-1       28    10.56       4.0
P1        28    10.50       4.6
P1        28    10.56       6.0
P1        28    10.51       7.3
P1        28    10.53       8.8
P1        28    10.54      10.0

The lowest of them:
P-1; a 5.855, b 6.469, c 9.018, α 82.4, β 74.9, γ 63.2
Mn 2i 0.977 0.418 0.349
Mn 2i 0.482 0.415 0.349
Cu 2i 0.408 0.073 0.846
Cu 2i 0.255 0.001 0.498
Cu 2i 0.752 0.498 0.009
Sn 2i 0.898 0.086 0.842
O 2i 0.272 0.694 0.515
O 2i 0.273 0.482 0.773
O 2i 0.960 0.810 0.007
O 2i 0.731 0.037 0.285
O 2i 0.767 0.950 0.715
O 2i 0.531 0.206 0.977
O 2i 0.229 0.312 0.479
O 2i 0.788 0.448 0.779
Mn has 5 or 6 O at 1.89–2.23 Å (uncounted ones from 2.27); Cu has 4 or 5 O at 1.88–2.21 Å; Sn has 6 O at 2.00–2.17 Å.

The lowest states of the two searches for Mn3Cu2SnO8, in the potential:
group  atoms  Å³/atom  meV/atom
Cc        28    10.91       0.0
C2/c      28    11.22       2.4
C2/m      28    11.24       4.0
P21       28    10.47       5.2
C2/m      14    11.24       5.5
C2/m      14    11.23       5.5
P1        28    10.95       7.4
P1        28    10.95       7.4
P1        28    11.08       8.7
P1        28    11.18       9.2
P21       28    10.70       9.3
P1        28    11.08      10.4

The lowest of them:
Cc; a 6.042, b 10.255, c 9.865, α 90.0, β 90.6, γ 90.0
Mn 4a 0.502 0.829 0.909
Mn 4a 0.736 0.910 0.218
Mn 4a 0.502 0.654 0.205
Cu 4a 0.497 0.448 0.973
Cu 4a 0.252 0.902 0.216
Sn 4a 0.492 0.845 0.491
O 4a 0.730 0.945 0.596
O 4a 0.467 0.983 0.343
O 4a 0.498 0.821 0.121
O 4a 0.502 0.488 0.296
O 4a 0.200 0.916 0.570
O 4a 0.736 0.774 0.351
O 4a 0.325 0.706 0.366
O 4a 0.518 0.316 0.110
Mn has 4 to 6 O at 1.90–2.23 Å; Cu has 4 O at 1.87–2.16 Å; Sn has 6 O at 2.03–2.16 Å.

The lowest states of the two searches for MnCu3O4, in the potential:
group  atoms  Å³/atom  meV/atom
C2/m       8    11.03       0.0
C2/m       8    11.03       0.0
Pnnm      16    10.92       0.5
Pnnm      16    10.92       0.5
C2/m      16    10.91       6.5
P21/m     16    10.71       8.0
P-1       16    10.85      13.6
P-1        8    10.63      13.7
P-1        8    10.63      13.7
P2/m       8    10.84      13.9
P2/m       8    10.84      13.9
Pmma      16    10.91      16.3

The lowest of them:
C2/m; a 11.506, b 2.871, c 5.491, α 90.0, β 103.5, γ 90.0
Mn 2d 0.000 0.500 0.500
Cu 4i 0.260 0.000 0.714
Cu 2a 0.000 0.000 0.000
O 4i 0.424 0.000 0.777
O 4i 0.403 0.500 0.339
Mn has 6 O at 1.91–1.92 Å; Cu has 2 or 4 O at 1.83–1.95 Å.

The lowest states of the two searches for MnSnO4, in the potential:
group   atoms  Å³/atom  meV/atom
Pbcn       24    10.36       0.0
Pbcn       24    10.36       0.0
P21212     24    10.37      16.7
P2         24    10.40      39.2
Pca21      24    10.25      42.5
Pnma       24    10.82      45.6
Pnma       24    10.82      45.6
P2/c       12    10.30      46.0
P2/c       12    10.30      46.0
P21        24    10.50      46.3
P21        24    10.50      46.3
P-421m     24    10.51      47.5

The lowest of them:
Pbcn; a 4.501, b 11.488, c 4.809, α 90.0, β 90.0, γ 90.0
Mn 4c 0.000 0.064 0.250
Sn 4c 0.500 0.172 0.750
O 8d 0.767 0.050 0.571
O 8d 0.776 0.185 0.093
Mn has 6 O at 1.87–1.89 Å; Sn has 6 O at 2.04–2.08 Å.
